# Phonons of F2-1 in DFT: Y12ZnSn4

Calculated with VASP (r²SCAN+rVV10) and phonopy.

## The displacements

| Run | Atom | Displacement (Å) | Energy above the undisplaced cell (meV) | Restoring force over displacement (eV/Å²) | Electronic steps |
| --- | --- | --- | --- | --- | --- |
| 1 | Zn 1 | −0.0183 0.0081 0.0000 | 1.02 | 5.042 | 16 |
| 2 | Zn 1 | 0.0000 0.0081 −0.0183 | 0.51 | 2.216 | 16 |
| 3 | Zn 2 | −0.0183 0.0081 0.0000 | 0.12 | 1.897 | 17 |
| 4 | Zn 2 | 0.0000 0.0081 −0.0183 | 0.97 | 4.993 | 17 |
| 5 | Y 3 | 0.0000 −0.0200 0.0000 | 0.54 | 3.173 | 16 |
| 6 | Y 3 | −0.0183 0.0081 0.0000 | 1.46 | 6.946 | 17 |
| 7 | Y 3 | 0.0000 0.0081 −0.0183 | 1.34 | 6.624 | 17 |
| 8 | Y 5 | −0.0183 0.0081 0.0000 | 0.67 | 3.726 | 16 |
| 9 | Y 5 | 0.0000 0.0081 −0.0183 | 0.76 | 4.022 | 16 |
| 10 | Y 6 | −0.0183 0.0081 0.0000 | 0.61 | 4.514 | 17 |
| 11 | Y 6 | 0.0000 0.0081 −0.0183 | 1.01 | 5.032 | 16 |
| 12 | Y 7 | −0.0183 0.0081 0.0000 | 0.84 | 4.157 | 16 |
| 13 | Y 7 | 0.0000 0.0081 −0.0183 | 0.95 | 4.471 | 16 |
| 14 | Y 8 | −0.0183 0.0081 0.0000 | 0.69 | 4.148 | 16 |
| 15 | Y 8 | 0.0000 0.0081 −0.0183 | 0.61 | 3.977 | 16 |
| 16 | Y 9 | −0.0183 0.0081 0.0000 | 0.64 | 4.492 | 16 |
| 17 | Y 9 | 0.0000 0.0081 −0.0183 | 1.04 | 4.323 | 17 |
| 18 | Y 10 | −0.0183 0.0081 0.0000 | 0.75 | 4.113 | 17 |
| 19 | Y 10 | 0.0000 0.0081 −0.0183 | 0.62 | 4.215 | 16 |
| 20 | Y 11 | −0.0183 0.0081 0.0000 | 0.54 | 4.257 | 17 |
| 21 | Y 11 | 0.0000 0.0081 −0.0183 | 0.85 | 4.188 | 17 |
| 22 | Y 12 | 0.0000 −0.0200 0.0000 | 0.86 | 4.630 | 17 |
| 23 | Y 12 | −0.0183 0.0081 0.0000 | 0.88 | 3.052 | 17 |
| 24 | Y 12 | 0.0000 0.0081 −0.0183 | 1.03 | 5.353 | 17 |
| 25 | Y 13 | −0.0183 0.0081 0.0000 | 1.26 | 6.020 | 17 |
| 26 | Y 13 | 0.0000 0.0081 −0.0183 | 0.71 | 5.113 | 17 |
| 27 | Y 14 | −0.0183 0.0081 0.0000 | 1.39 | 6.056 | 18 |
| 28 | Y 14 | 0.0000 0.0081 −0.0183 | 1.58 | 4.763 | 17 |
| 29 | Y 15 | −0.0183 0.0081 0.0000 | 1.13 | 5.271 | 16 |
| 30 | Y 15 | 0.0000 0.0081 −0.0183 | 0.93 | 5.884 | 17 |
| 31 | Y 16 | −0.0183 0.0081 0.0000 | 0.60 | 4.437 | 16 |
| 32 | Y 16 | 0.0000 0.0081 −0.0183 | 1.55 | 6.064 | 16 |
| 33 | Y 17 | −0.0183 0.0081 0.0000 | 1.21 | 4.821 | 16 |
| 34 | Y 17 | 0.0000 0.0081 −0.0183 | 1.20 | 6.007 | 17 |
| 35 | Y 18 | −0.0183 0.0081 0.0000 | 0.54 | 5.319 | 17 |
| 36 | Y 18 | 0.0000 0.0081 −0.0183 | 1.11 | 4.455 | 16 |
| 37 | Y 19 | 0.0000 −0.0200 0.0000 | 1.04 | 4.215 | 17 |
| 38 | Y 19 | −0.0183 0.0081 0.0000 | 0.97 | 4.897 | 17 |
| 39 | Y 19 | 0.0000 0.0081 −0.0183 | 0.45 | 3.094 | 18 |
| 40 | Y 20 | 0.0000 −0.0200 0.0000 | 1.30 | 5.285 | 17 |
| 41 | Y 20 | −0.0183 0.0081 0.0000 | 0.79 | 3.732 | 16 |
| 42 | Y 20 | 0.0000 0.0081 −0.0183 | 0.78 | 4.852 | 17 |
| 43 | Y 22 | 0.0000 −0.0200 0.0000 | 1.73 | 5.329 | 17 |
| 44 | Y 22 | −0.0183 0.0081 0.0000 | 0.74 | 3.915 | 16 |
| 45 | Y 22 | 0.0000 0.0081 −0.0183 | 0.56 | 2.939 | 17 |
| 46 | Y 25 | −0.0183 0.0081 0.0000 | 0.94 | 4.270 | 16 |
| 47 | Y 25 | 0.0000 0.0081 −0.0183 | 0.37 | 3.531 | 17 |
| 48 | Sn 27 | 0.0000 −0.0200 0.0000 | 1.26 | 6.441 | 17 |
| 49 | Sn 27 | −0.0183 0.0081 0.0000 | 1.51 | 7.729 | 17 |
| 50 | Sn 27 | 0.0000 0.0081 −0.0183 | 0.99 | 4.777 | 17 |
| 51 | Sn 28 | 0.0000 −0.0200 0.0000 | 1.37 | 6.567 | 16 |
| 52 | Sn 28 | −0.0183 0.0081 0.0000 | 0.90 | 4.468 | 17 |
| 53 | Sn 28 | 0.0000 0.0081 −0.0183 | 1.45 | 7.334 | 17 |
| 54 | Sn 29 | 0.0000 −0.0200 0.0000 | 1.37 | 6.593 | 17 |
| 55 | Sn 29 | −0.0183 0.0081 0.0000 | 0.78 | 4.299 | 16 |
| 56 | Sn 29 | 0.0000 0.0081 −0.0183 | 1.50 | 7.441 | 17 |
| 57 | Sn 30 | 0.0000 −0.0200 0.0000 | 1.39 | 6.788 | 17 |
| 58 | Sn 30 | −0.0183 0.0081 0.0000 | 1.57 | 7.862 | 17 |
| 59 | Sn 30 | 0.0000 0.0081 −0.0183 | 0.83 | 4.343 | 16 |
| 60 | Zn 1 | 0.0183 −0.0081 −0.0000 | 0.98 | 5.174 | 17 |
| 61 | Zn 1 | −0.0000 −0.0081 0.0183 | 0.50 | 2.955 | 17 |
| 62 | Zn 2 | 0.0183 −0.0081 −0.0000 | 0.61 | 1.773 | 17 |
| 63 | Zn 2 | −0.0000 −0.0081 0.0183 | 0.98 | 4.871 | 17 |
| 64 | Y 3 | 0.0000 0.0200 0.0000 | 0.73 | 3.163 | 16 |
| 65 | Y 3 | 0.0183 −0.0081 −0.0000 | 1.32 | 6.931 | 17 |
| 66 | Y 3 | −0.0000 −0.0081 0.0183 | 1.31 | 6.609 | 17 |
| 67 | Y 5 | 0.0183 −0.0081 −0.0000 | 0.79 | 3.566 | 16 |
| 68 | Y 5 | −0.0000 −0.0081 0.0183 | 0.84 | 3.960 | 17 |
| 69 | Y 6 | 0.0183 −0.0081 −0.0000 | 1.22 | 4.665 | 16 |
| 70 | Y 6 | −0.0000 −0.0081 0.0183 | 1.03 | 5.160 | 17 |
| 71 | Y 7 | 0.0183 −0.0081 −0.0000 | 0.85 | 4.268 | 18 |
| 72 | Y 7 | −0.0000 −0.0081 0.0183 | 0.85 | 4.509 | 17 |
| 73 | Y 8 | 0.0183 −0.0081 −0.0000 | 0.93 | 4.075 | 17 |
| 74 | Y 8 | −0.0000 −0.0081 0.0183 | 0.95 | 3.872 | 16 |
| 75 | Y 9 | 0.0183 −0.0081 −0.0000 | 1.13 | 4.415 | 16 |
| 76 | Y 9 | −0.0000 −0.0081 0.0183 | 0.68 | 4.257 | 17 |
| 77 | Y 10 | 0.0183 −0.0081 −0.0000 | 0.91 | 4.192 | 16 |
| 78 | Y 10 | −0.0000 −0.0081 0.0183 | 1.09 | 4.312 | 17 |
| 79 | Y 11 | 0.0183 −0.0081 −0.0000 | 1.18 | 4.279 | 16 |
| 80 | Y 11 | −0.0000 −0.0081 0.0183 | 0.83 | 4.238 | 17 |
| 81 | Y 12 | 0.0000 0.0200 0.0000 | 0.97 | 4.467 | 16 |
| 82 | Y 12 | 0.0183 −0.0081 −0.0000 | 0.32 | 2.981 | 17 |
| 83 | Y 12 | −0.0000 −0.0081 0.0183 | 1.06 | 5.135 | 17 |
| 84 | Y 13 | 0.0183 −0.0081 −0.0000 | 1.16 | 6.102 | 16 |
| 85 | Y 13 | −0.0000 −0.0081 0.0183 | 1.36 | 5.194 | 17 |
| 86 | Y 14 | 0.0183 −0.0081 −0.0000 | 1.02 | 5.984 | 16 |
| 87 | Y 14 | −0.0000 −0.0081 0.0183 | 0.31 | 4.643 | 17 |
| 88 | Y 15 | 0.0183 −0.0081 −0.0000 | 0.98 | 5.260 | 17 |
| 89 | Y 15 | −0.0000 −0.0081 0.0183 | 1.42 | 5.835 | 17 |
| 90 | Y 16 | 0.0183 −0.0081 −0.0000 | 1.20 | 4.496 | 16 |
| 91 | Y 16 | −0.0000 −0.0081 0.0183 | 0.87 | 6.080 | 17 |
| 92 | Y 17 | 0.0183 −0.0081 −0.0000 | 0.70 | 4.689 | 16 |
| 93 | Y 17 | −0.0000 −0.0081 0.0183 | 1.19 | 5.955 | 16 |
| 94 | Y 18 | 0.0183 −0.0081 −0.0000 | 1.56 | 5.263 | 17 |
| 95 | Y 18 | −0.0000 −0.0081 0.0183 | 0.64 | 4.439 | 17 |
| 96 | Y 19 | 0.0000 0.0200 0.0000 | 0.63 | 4.213 | 16 |
| 97 | Y 19 | 0.0183 −0.0081 −0.0000 | 1.02 | 5.172 | 17 |
| 98 | Y 19 | −0.0000 −0.0081 0.0183 | 0.76 | 3.012 | 17 |
| 99 | Y 20 | 0.0000 0.0200 0.0000 | 0.88 | 5.585 | 17 |
| 100 | Y 20 | 0.0183 −0.0081 −0.0000 | 0.70 | 3.671 | 17 |
| 101 | Y 20 | −0.0000 −0.0081 0.0183 | 1.17 | 4.854 | 17 |
| 102 | Y 22 | 0.0000 0.0200 0.0000 | 0.45 | 5.533 | 16 |
| 103 | Y 22 | 0.0183 −0.0081 −0.0000 | 0.82 | 3.941 | 18 |
| 104 | Y 22 | −0.0000 −0.0081 0.0183 | 0.63 | 2.985 | 17 |
| 105 | Y 25 | 0.0183 −0.0081 −0.0000 | 0.76 | 4.245 | 17 |
| 106 | Y 25 | −0.0000 −0.0081 0.0183 | 1.02 | 3.442 | 18 |
| 107 | Sn 27 | 0.0000 0.0200 0.0000 | 1.31 | 6.382 | 16 |
| 108 | Sn 27 | 0.0183 −0.0081 −0.0000 | 1.58 | 7.713 | 17 |
| 109 | Sn 27 | −0.0000 −0.0081 0.0183 | 0.92 | 4.799 | 18 |
| 110 | Sn 28 | 0.0000 0.0200 0.0000 | 1.25 | 6.572 | 16 |
| 111 | Sn 28 | 0.0183 −0.0081 −0.0000 | 0.91 | 4.576 | 16 |
| 112 | Sn 28 | −0.0000 −0.0081 0.0183 | 1.51 | 7.421 | 17 |
| 113 | Sn 29 | 0.0000 0.0200 0.0000 | 1.28 | 6.688 | 17 |
| 114 | Sn 29 | 0.0183 −0.0081 −0.0000 | 0.97 | 4.481 | 17 |
| 115 | Sn 29 | −0.0000 −0.0081 0.0183 | 1.48 | 7.467 | 17 |
| 116 | Sn 30 | 0.0000 0.0200 0.0000 | 1.34 | 6.802 | 17 |
| 117 | Sn 30 | 0.0183 −0.0081 −0.0000 | 1.55 | 7.787 | 18 |
| 118 | Sn 30 | −0.0000 −0.0081 0.0183 | 0.89 | 4.247 | 17 |

## The run that the report quotes

```
DAV:  11    -0.711152663412E+03    0.19184E-05   -0.38080E-04 17608   0.109E-01    0.126E-02
DAV:  12    -0.711152687641E+03   -0.24229E-04   -0.17710E-04 12168   0.728E-02    0.680E-03
DAV:  13    -0.711152691670E+03   -0.40287E-05   -0.86443E-05  9280   0.484E-02    0.301E-03
DAV:  14    -0.711152691891E+03   -0.22112E-06   -0.43590E-05  8816   0.384E-02    0.220E-03
DAV:  15    -0.711152695439E+03   -0.35485E-05   -0.21730E-05  8104   0.278E-02    0.125E-03
DAV:  16    -0.711152696198E+03   -0.75837E-06   -0.11049E-05  7600   0.231E-02    0.683E-04
DAV:  17    -0.711152696779E+03   -0.58154E-06   -0.57081E-06  7192   0.186E-02
   1 F= -.71115270E+03 E0= -.71107178E+03  d E =-.161824E+00
```

```
  FREE ENERGIE OF THE ION-ELECTRON SYSTEM (eV)
  ---------------------------------------------------
  free  energy   TOTEN  =      -711.15269678 eV

  energy  without entropy=     -710.99087309  energy(sigma->0) =     -711.07178493
 POSITION                                       TOTAL-FORCE (eV/Angst)
 -----------------------------------------------------------------------------------
     -7.01700      0.00000     -9.71901         0.002146      0.000003     -0.011956
     -4.83541      4.61236     -8.58027        -0.015496      0.003576      0.002209
     -0.03357     -2.33711     -5.13482        -0.001534     -0.004501      0.002241
     -0.03357     -6.88761     -5.13482        -0.045063      0.004571      0.002144
     -8.37780      4.61236     -7.18774         0.002977     -0.003566     -0.003939
     -8.34161     -0.00000     -7.15136        -0.015204      0.004845      0.014429
     -2.03266      0.00000     -3.06304        -0.003426      0.012533      0.000226
     -2.11917     -4.61235     -3.06583        -0.005339     -0.000663     -0.011323
     -2.11734     -0.00000     -7.17975        -0.023254      0.009658      0.013972
     -2.08513     -4.61236     -7.22407         0.001357      0.003426     -0.007528
     -8.29626     -0.00000     -3.01063        -0.010877      0.002648     -0.004173
     -5.23985      2.72900     -2.57231         0.002019      0.006899      0.004568
     -5.17485      4.61236     -5.33067        -0.028742      0.034618     -0.020325
     -5.17782      0.00000     -4.86664        -0.003422     -0.013518      0.025950
    -10.14533     -0.00000    -10.30194         0.007755     -0.000571     -0.011779
     -0.28150      0.00000    -10.32551        -0.009339     -0.000273      0.012829
     -5.18146      0.00000     -1.02504         0.002824     -0.004480      0.008051
     -4.23026      0.00000    -10.29703        -0.022973      0.000345      0.007346
     -2.59838     -2.74115    -10.30737         0.001626      0.005827     -0.003122
     -5.25969      1.95474     -7.72718         0.001294      0.007499     -0.009076
     -5.23985     -2.72900     -2.57231         0.008990      0.001249     -0.009049
     -7.74351      6.56834    -10.31679         0.009268      0.014773      0.011674
     -2.59838      2.74115    -10.30737         0.006777     -0.005169     -0.006048
     -5.25969     -1.95474     -7.72718         0.007977     -0.009450     -0.001888
     -8.31761      4.61236     -3.13635         0.002234     -0.001738     -0.014239
     -7.74351      2.65637    -10.31679         0.011245     -0.014986      0.011231
     -7.28981     -2.31320     -5.16252        -0.009919     -0.000733      0.002872
    -10.33635      2.31044     -2.01690         0.001320      0.004742     -0.002725
     -0.02292     -2.28955     -8.22686        -0.003886      0.001337     -0.000636
     -3.12638      2.30906     -5.14450         0.147241     -0.055744     -0.002524
     -3.10812     -2.30092     -5.14452         0.000892     -0.000016     -0.001324
     -0.02292      2.28955     -8.22686        -0.002574     -0.001389      0.003240
    -10.33635     -2.31044     -2.01690         0.000842     -0.004872     -0.001949
     -7.28981      2.31319     -5.16252        -0.017736      0.003120      0.000623
 -----------------------------------------------------------------------------------
    total drift:                                0.000883     -0.000729      0.001328
```

## Frequencies at the wave vectors that the supercell holds, in THz
